# Searches of neighbouring compositions: Si3SnHgSe9

DFT here is VASP in r²SCAN+rVV10. “The potential” is a learned interatomic potential.

SiHg2Se4, as DFT relaxed it:
Pc; a 6.623, b 6.892, c 10.355, α 90.0, β 129.6, γ 90.0
Si 2a 0.492 0.173 0.500
Hg 2a 0.248 0.670 0.248
Hg 2a 0.003 0.140 0.002
Se 2a 0.433 0.855 0.532
Se 2a 0.627 0.357 0.727
Se 2a 0.109 0.310 0.276
Se 2a 0.796 0.791 0.963
Si has 4 Se at 2.28–2.29 Å; Hg has 4 Se at 2.66–2.74 Å.

The relaxation of SiHg2Se4 on the coarser k-mesh, printed by the script:
step   energy/eV  volume/Å³  force/(eV/Å)  pressure/GPa  cycles
   1   -330.4496    351.548         0.164         1.802       8
   2  -330.49138    358.622        0.1705         1.008      12
   3  -330.52141    363.755        0.0263         0.066      12
   4  -330.52185    363.838        0.0101         0.105      13
   5  -330.52194    364.417        0.0172         0.023      19

VASP's OSZICAR for SiHg2Se4, on the final 4×4×3 k-mesh:
       N       E                     dE             d eps       ncg     rms          rms(c)
DAV:   1    -0.330661292599E+03   -0.33066E+03   -0.26117E+00  4960   0.121E+01    0.375E+00
DAV:   2    -0.330618785749E+03    0.42507E-01   -0.20080E-01  5624   0.367E+00    0.227E+00
DAV:   3    -0.330619650354E+03   -0.86461E-03   -0.51039E-02  5488   0.118E+00    0.781E-01
DAV:   4    -0.330619672477E+03   -0.22122E-04   -0.59746E-03  5296   0.725E-01    0.402E-01
DAV:   5    -0.330619647243E+03    0.25234E-04   -0.94263E-04  4672   0.149E-01    0.158E-01
DAV:   6    -0.330619586762E+03    0.60481E-04   -0.26754E-04  5496   0.151E-01    0.569E-02
DAV:   7    -0.330619589283E+03   -0.25212E-05   -0.46010E-05  4480   0.290E-02    0.221E-02
DAV:   8    -0.330619587991E+03    0.12917E-05   -0.43365E-06  2496   0.135E-02
   1 F= -.33061959E+03 E0= -.33061959E+03  d E =-.497346E-23

Si3SnSe8, as DFT relaxed it:
C2; a 8.346, b 9.569, c 8.479, α 90.0, β 92.0, γ 90.0
Si 4c 0.745 0.854 0.759
Si 2b 0.500 0.851 0.500
Sn 2a 0.500 0.608 0.000
Se 4c 0.266 0.239 0.993
Se 4c 0.509 0.976 0.730
Se 4c 0.478 0.474 0.740
Se 4c 0.767 0.227 0.469
Si has 4 Se at 2.27–2.29 Å; Sn has 4 Se at 2.55–2.56 Å.

The relaxation of Si3SnSe8 on the coarser k-mesh, printed by the script:
step   energy/eV  volume/Å³  force/(eV/Å)  pressure/GPa  cycles
   1  -169.36381    328.829        0.1804         1.042      11
   2  -169.37671    335.441        0.1893         0.709       9
   3  -169.38821    338.359        0.0167         0.031       9

VASP's OSZICAR for Si3SnSe8, on the final 4×4×3 k-mesh:
       N       E                     dE             d eps       ncg     rms          rms(c)
DAV:   1    -0.169428417737E+03   -0.16943E+03   -0.18376E+00  2472   0.979E+00    0.270E+00
DAV:   2    -0.169393393725E+03    0.35024E-01   -0.13038E-01  2668   0.240E+00    0.193E+00
DAV:   3    -0.169397064201E+03   -0.36705E-02   -0.81094E-02  2768   0.159E+00    0.431E-01
DAV:   4    -0.169394790469E+03    0.22737E-02   -0.15627E-02  2684   0.843E-01    0.229E-01
DAV:   5    -0.169394683655E+03    0.10681E-03   -0.15393E-03  2668   0.350E-01    0.736E-02
DAV:   6    -0.169394673046E+03    0.10609E-04   -0.15759E-04  2672   0.780E-02    0.304E-02
DAV:   7    -0.169394643005E+03    0.30041E-04   -0.34787E-05  2508   0.302E-02    0.741E-03
DAV:   8    -0.169394645281E+03   -0.22758E-05   -0.17955E-06  1310   0.180E-02
   1 F= -.16939465E+03 E0= -.16939465E+03  d E =-.386685E-12

SiSnSe3, as DFT relaxed it:
P21/c; a 7.504, b 10.892, c 7.012, α 90.0, β 105.8, γ 90.0
Si 4e 0.688 0.215 0.511
Sn 4e 0.869 0.938 0.218
Se 4e 0.770 0.016 0.578
Se 4e 0.952 0.324 0.592
Se 4e 0.490 0.223 0.193
Si has 4 Se at 2.25–2.32 Å; Sn has 5 Se at 2.75–3.28 Å.

The relaxation of SiSnSe3 on the coarser k-mesh, printed by the script:
step   energy/eV  volume/Å³  force/(eV/Å)  pressure/GPa  cycles
   1  -311.66847    534.622        0.1203         1.061      10
   2  -311.68486    545.369        0.1195         0.734      12
   3  -311.66352     560.14        0.1346        -0.503      10
   4  -311.71293    551.923        0.0145        -0.024      12
   5  -311.71348    551.553         0.004         0.034       9

VASP's OSZICAR for SiSnSe3, on the final 4×3×2 k-mesh:
       N       E                     dE             d eps       ncg     rms          rms(c)
DAV:   1    -0.311745752874E+03   -0.31175E+03   -0.39056E+00  5072   0.137E+01    0.297E+00
DAV:   2    -0.311701983821E+03    0.43769E-01   -0.34581E-01  5088   0.413E+00    0.220E+00
DAV:   3    -0.311724363263E+03   -0.22379E-01   -0.22578E-01  5224   0.183E+00    0.505E-01
DAV:   4    -0.311719441293E+03    0.49220E-02   -0.44340E-02  4824   0.129E+00    0.338E-01
DAV:   5    -0.311719352532E+03    0.88761E-04   -0.64156E-03  4904   0.551E-01    0.667E-02
DAV:   6    -0.311719287667E+03    0.64865E-04   -0.48690E-04  5240   0.174E-01    0.411E-02
DAV:   7    -0.311719023177E+03    0.26449E-03   -0.16092E-04  4224   0.636E-02    0.107E-02
DAV:   8    -0.311719003168E+03    0.20009E-04   -0.42003E-06  2480   0.320E-02    0.373E-03
DAV:   9    -0.311718962045E+03    0.41123E-04   -0.47568E-06  2408   0.364E-02    0.149E-03
DAV:  10    -0.311718960822E+03    0.12235E-05   -0.36722E-06  2200   0.421E-02
   1 F= -.31171896E+03 E0= -.31171896E+03  d E =-.705406E-21

SiSnSe4, as DFT relaxed it:
I-4; a 5.877, b 5.877, c 9.826, α 90.0, β 90.0, γ 90.0
Si 2a 0.000 0.000 0.000
Sn 2d 0.500 0.000 0.250
Se 8g 0.250 0.720 0.382
Si has 4 Se at 2.28 Å; Sn has 4 Se at 2.56 Å.

The relaxation of SiSnSe4 on the coarser k-mesh, printed by the script:
step  energy/eV  volume/Å³  force/(eV/Å)  pressure/GPa  cycles
   1  -92.34808    164.403        0.1527         1.203       8
   2  -92.35699      167.7        0.1616         0.803      10
   3  -92.36413    169.676        0.0047         0.027       9

VASP's OSZICAR for SiSnSe4, on the final 5×5×5 k-mesh:
       N       E                     dE             d eps       ncg     rms          rms(c)
DAV:   1    -0.924035784707E+02   -0.92404E+02   -0.10200E+00  2280   0.114E+01    0.172E+00
DAV:   2    -0.923642383218E+02    0.39340E-01   -0.11608E-01  2136   0.639E+00    0.114E+00
DAV:   3    -0.923649388408E+02   -0.70052E-03   -0.43649E-02  2456   0.227E+00    0.556E-01
DAV:   4    -0.923654068882E+02   -0.46805E-03   -0.54635E-03  2152   0.138E+00    0.270E-01
DAV:   5    -0.923653574310E+02    0.49457E-04   -0.74032E-04  2168   0.477E-01    0.440E-02
DAV:   6    -0.923653250445E+02    0.32387E-04   -0.80495E-05  2240   0.109E-01    0.290E-02
DAV:   7    -0.923652991737E+02    0.25871E-04   -0.21960E-05  2168   0.241E-02    0.458E-03
DAV:   8    -0.923652952581E+02    0.39155E-05   -0.70308E-07  1032   0.234E-02    0.308E-03
DAV:   9    -0.923652899387E+02    0.53194E-05   -0.36205E-07  1040   0.112E-02    0.119E-03
DAV:  10    -0.923652906016E+02   -0.66290E-06   -0.17254E-07  1008   0.107E-02
   1 F= -.92365291E+02 E0= -.92365291E+02  d E =-.263518E-15

SiHg4Se6, as DFT relaxed it:
Cc; a 12.893, b 7.453, c 12.824, α 90.0, β 109.8, γ 90.0
Si 4a 0.909 0.763 0.603
Hg 4a 0.471 0.802 0.691
Hg 4a 0.855 0.963 0.844
Hg 4a 0.159 0.387 0.038
Hg 4a 0.173 0.918 0.866
Se 4a 0.782 0.747 0.230
Se 4a 0.485 0.508 0.555
Se 4a 0.225 0.749 0.061
Se 4a 0.483 0.223 0.789
Se 4a 0.667 0.766 0.847
Se 4a 0.451 0.019 0.517
Si has 4 Se at 2.25–2.28 Å; Hg has 4 Se at 2.60–2.86 Å.

The relaxation of SiHg4Se6 on the coarser k-mesh, printed by the script:
step   energy/eV  volume/Å³  force/(eV/Å)  pressure/GPa  cycles
   1  -583.34154    598.718        0.0866        -0.802      10
   2  -583.38551    586.822        0.0914        -0.205      11
   3  -583.41761    583.609        0.0686        -0.007      17
   4  -583.41655     582.08        0.0999         0.046      16
   5  -583.42344    581.979        0.0381         0.147      15
   6  -583.42528    582.775        0.0296         0.026      13
   7  -583.87284    582.775        0.0873        -0.185       8
   8  -583.85954    571.197        0.0876         0.518      18
   9  -583.89074    579.835        0.0332        -0.033      15

VASP's OSZICAR for SiHg4Se6, on the final 4×4×2 k-mesh:
       N       E                     dE             d eps       ncg     rms          rms(c)
DAV:   1    -0.583941831289E+03   -0.58394E+03   -0.42227E+00  5640   0.131E+01    0.448E+00
DAV:   2    -0.583889299529E+03    0.52532E-01   -0.32566E-01  6000   0.370E+00    0.261E+00
DAV:   3    -0.583890363507E+03   -0.10640E-02   -0.66244E-02  6312   0.115E+00    0.881E-01
DAV:   4    -0.583890733674E+03   -0.37017E-03   -0.63758E-03  5992   0.563E-01    0.459E-01
DAV:   5    -0.583890811516E+03   -0.77843E-04   -0.11031E-03  5368   0.113E-01    0.189E-01
DAV:   6    -0.583890730596E+03    0.80920E-04   -0.39685E-04  6048   0.154E-01    0.549E-02
DAV:   7    -0.583890735426E+03   -0.48300E-05   -0.57755E-05  4480   0.307E-02
   1 F= -.58389074E+03 E0= -.58389074E+03  d E =-.891439E-14

Si, as DFT relaxed it:
Fd-3m (origin choice 1); a 5.431, b 5.431, c 5.431, α 90.0, β 90.0, γ 90.0
Si 8a 0.250 0.250 0.250
Si has 4 neighbours at 2.35 Å.

The relaxation of Si on the coarser k-mesh, printed by the script:
step  energy/eV  volume/Å³  force/(eV/Å)  pressure/GPa  cycles
   1  -17.39534      40.33             0        -0.631       6
   2  -17.39587     40.047             0         0.058       9

VASP's OSZICAR for Si, on the final 11×11×11 k-mesh:
       N       E                     dE             d eps       ncg     rms          rms(c)
DAV:   1    -0.174033457542E+02   -0.17403E+02   -0.31831E-01  3840   0.149E+00    0.244E+00
DAV:   2    -0.174041282621E+02   -0.78251E-03   -0.33758E-03  5040   0.170E-01    0.167E+00
DAV:   3    -0.174040156388E+02    0.11262E-03   -0.13376E-04  3920   0.362E-02    0.394E-01
DAV:   4    -0.174040643577E+02   -0.48719E-04   -0.42120E-06  4768   0.664E-03    0.223E-02
DAV:   5    -0.174040669336E+02   -0.25759E-05   -0.59584E-07  4496   0.213E-03    0.268E-03
DAV:   6    -0.174040669186E+02    0.15028E-07   -0.26370E-08  3360   0.498E-04
   1 F= -.17404067E+02 E0= -.17404067E+02  d E =-.169512E-09

Se, as DFT relaxed it:
P3221; a 4.321, b 4.321, c 5.025, α 90.0, β 90.0, γ 120.0
Se 3b 0.227 0.000 0.167
Se–Se contacts of 2.39 Å.

The relaxation of Se on the coarser k-mesh, printed by the script:
step  energy/eV  volume/Å³  force/(eV/Å)  pressure/GPa  cycles
   1  -42.43173     93.942        0.1435        -0.918       8
   2  -42.44611     92.073        0.1413        -0.785      10
   3  -42.48799      84.55        0.1591        -0.016      11
   4  -42.49432     79.294        0.0917         0.729      10
   5   -42.4967     81.234        0.0034         0.011      10

VASP's OSZICAR for Se, on the final 9×9×7 k-mesh:
       N       E                     dE             d eps       ncg     rms          rms(c)
DAV:   1    -0.424946337208E+02   -0.42495E+02   -0.27271E-01  3408   0.328E+00    0.180E-01
DAV:   2    -0.424967003051E+02   -0.20666E-02   -0.12193E-02  4392   0.531E-01    0.134E-01
DAV:   3    -0.424969755000E+02   -0.27519E-03   -0.60972E-04  3792   0.162E-01    0.247E-02
DAV:   4    -0.424969859572E+02   -0.10457E-04   -0.82491E-05  4392   0.472E-02    0.141E-02
DAV:   5    -0.424969899570E+02   -0.39999E-05   -0.12742E-05  3912   0.255E-02    0.354E-03
DAV:   6    -0.424969902248E+02   -0.26780E-06   -0.15070E-06  3768   0.547E-03
   1 F= -.42496990E+02 E0= -.42496990E+02  d E =-.401412E-13

The lowest states of the two searches for Si4HgSe9, in the potential:
group  atoms  Å³/atom  meV/atom
P21/c     56    24.90       0.0
P21/c     56    24.89       0.0
P-1       56    24.93       0.7
P-1       56    24.93       0.7
P1        56    24.95       1.3
P1        56    24.97       1.3
Pc        56    24.96       1.4
P-1       56    26.27       1.5
P-1       56    26.27       1.5
P1        56    25.00       1.9
P1        56    24.98       1.9
Pc        56    25.05       2.6

The lowest of them:
P21/c; a 12.041, b 3.581, c 32.366, α 90.0, β 92.6, γ 90.0
Si 4e 0.604 0.171 0.091
Si 4e 0.093 0.672 0.093
Si 4e 0.791 0.152 0.303
Si 4e 0.310 0.655 0.301
Hg 2a 0.000 0.000 0.000
Hg 2d 0.500 0.500 0.000
Se 4e 0.925 0.674 0.060
Se 4e 0.202 0.171 0.074
Se 4e 0.328 0.682 0.472
Se 4e 0.515 0.169 0.400
Se 4e 0.241 0.657 0.366
Se 4e 0.147 0.653 0.262
Se 4e 0.320 0.152 0.181
Se 4e 0.957 0.160 0.340
Se 4e 0.424 0.155 0.289
Si has 4 Se at 2.24–2.33 Å; Hg has 2 Se at 2.48–2.49 Å.

The lowest states of the two searches for Si7SnHg2Se18, in the potential:
group  atoms  Å³/atom  meV/atom
P1        56    26.73       0.0
P1        56    26.73       0.0
P1        56    26.62       0.2
P1        56    26.62       0.2
P1        56    26.95       0.8
P1        56    26.75       1.4
P1        56    26.82       1.4
P1        56    26.64       1.5
P1        56    26.59       1.6
P1        56    26.61       1.7
P1        56    26.68       1.7
P1        56    26.71       1.8

The lowest of them:
P1; a 7.198, b 10.246, c 21.176, α 103.2, β 99.6, γ 90.8
Si 0.463 0.792 0.222
Si 0.543 0.423 0.425
Si 0.496 0.212 0.778
Si 0.615 0.570 0.563
Si 0.535 0.930 0.361
Si 0.426 0.059 0.643
Si 0.649 0.281 0.129
Si 0.961 0.792 0.221
Si 0.311 0.728 0.875
Si 0.043 0.424 0.425
Si 0.998 0.212 0.780
Si 0.115 0.571 0.563
Si 0.035 0.930 0.359
Si 0.926 0.059 0.644
Sn 0.149 0.291 0.116
Sn 0.810 0.718 0.888
Hg 0.222 0.011 0.984
Hg 0.237 0.522 0.993
Hg 0.740 0.995 0.023
Hg 0.722 0.483 0.011
Se 0.138 0.041 0.097
Se 0.892 0.690 0.006
Se 0.180 0.720 0.153
Se 0.512 0.610 0.814
Se 0.779 0.291 0.847
Se 0.067 0.315 0.997
Se 0.478 0.987 0.737
Se 0.590 0.345 0.519
Se 0.447 0.285 0.684
Se 0.258 0.353 0.356
Se 0.822 0.969 0.910
Se 0.642 0.984 0.575
Se 0.319 0.997 0.429
Se 0.400 0.643 0.632
Se 0.512 0.706 0.313
Se 0.485 0.014 0.270
Se 0.568 0.648 0.470
Se 0.447 0.400 0.190
Se 0.641 0.063 0.133
Se 0.391 0.733 0.985
Se 0.675 0.726 0.152
Se 0.044 0.605 0.820
Se 0.284 0.284 0.848
Se 0.569 0.273 0.020
Se 0.975 0.986 0.739
Se 0.089 0.346 0.519
Se 0.950 0.285 0.686
Se 0.758 0.353 0.356
Se 0.320 0.947 0.874
Se 0.141 0.982 0.576
Se 0.821 0.999 0.429
Se 0.900 0.642 0.632
Se 0.009 0.706 0.311
Se 0.986 0.015 0.268
Se 0.068 0.648 0.470
Se 0.916 0.405 0.184
Si has 4 Se at 2.25–2.32 Å; Sn has 4 Se at 2.50–2.55 Å; Hg has 2 Se at 2.47–2.51 Å.

The lowest states of the two searches for Si2Sn2HgSe9, in the potential:
group  atoms  Å³/atom  meV/atom
P1        28    27.39       0.0
P1        14    27.76       1.9
P1        14    27.77       1.9
P1        28    27.75       1.9
P1        28    27.95       3.8
P1        14    27.40       3.9
P1        14    27.99       4.0
P1        14    27.88       4.2
P1        14    28.04       4.9
P1        14    28.05       4.9
P1        14    27.92       6.2
P1        14    27.94       6.7

The lowest of them:
P1; a 6.772, b 10.490, c 11.720, α 70.7, β 89.8, γ 78.1
Si 0.350 0.136 0.785
Si 0.720 0.936 0.190
Si 0.857 0.129 0.294
Si 0.216 0.944 0.680
Sn 0.510 0.621 0.293
Sn 0.565 0.451 0.672
Sn 0.072 0.456 0.844
Sn 0.002 0.623 0.119
Hg 0.360 0.176 0.396
Hg 0.714 0.891 0.581
Se 0.658 0.190 0.759
Se 0.713 0.199 0.444
Se 0.148 0.186 0.612
Se 0.412 0.883 0.216
Se 0.359 0.873 0.530
Se 0.926 0.886 0.362
Se 0.887 0.534 0.332
Se 0.328 0.525 0.483
Se 0.887 0.541 0.632
Se 0.116 0.225 0.221
Se 0.164 0.194 0.929
Se 0.652 0.171 0.125
Se 0.953 0.853 0.755
Se 0.900 0.886 0.040
Se 0.419 0.901 0.850
Se 0.388 0.553 0.824
Se 0.820 0.537 0.979
Se 0.381 0.529 0.137
Si has 4 Se at 2.23–2.35 Å; Sn has 4 Se at 2.52–2.57 Å; Hg has 3 Se at 2.48–2.94 Å.

The lowest states of the two searches for Si2HgSe5, in the potential:
group  atoms  Å³/atom  meV/atom
C2/m      16    25.98       0.0
P-1       16    26.71       1.9
P-1       16    26.72       1.9
P-1       16    26.96       2.0
P-1       16    26.96       2.0
P-1       16    26.85       2.6
P-1       32    25.73       3.1
P-1       32    25.74       3.2
P-1       16    26.45       3.4
P1        48    25.78       3.7
P1        48    25.78       3.7
P-1       16    25.55       4.0

The lowest of them:
P-1; a 7.337, b 7.340, c 9.631, α 79.6, β 67.6, γ 60.1
Si 2i 0.316 0.630 0.238
Si 2i 0.585 0.191 0.139
Hg 2i 0.255 0.000 0.500
Se 2i 0.342 0.102 0.715
Se 2i 0.688 0.410 0.188
Se 2i 0.230 0.936 0.104
Se 2i 0.213 0.410 0.188
Se 2i 0.156 0.699 0.487
Si has 4 Se at 2.26–2.30 Å; Hg has 4 Se at 2.68–2.70 Å.

The lowest states of the two searches for SiHgSe3, in the potential:
group    atoms  Å³/atom  meV/atom
C2221       10    25.99       0.0
Cc          10    25.61       0.4
P-1         10    26.36       8.9
P-1         10    26.37       8.9
P21/c       20    26.21       9.0
P21/c       20    26.22       9.0
P-1         10    26.16       9.2
C2/m        10    26.14       9.2
P42/mnm     20    27.16       9.4
P42/mnm     20    27.17       9.4
P-1         20    26.36      16.3
P-1         20    25.49      16.6

The lowest of them:
C2221; a 6.027, b 14.961, c 5.765, α 90.0, β 90.0, γ 90.0
Si 4b 0.500 0.574 0.750
Hg 4b 0.000 0.760 0.750
Se 8c 0.247 0.643 0.981
Se 4a 0.231 0.000 0.000
Si has 4 Se at 2.27–2.29 Å; Hg has 4 Se at 2.61–2.65 Å.

The lowest states of the two searches for SiSnSe4, in the potential:
group  atoms  Å³/atom  meV/atom
I-4        6    27.40       0.0
I-4        6    27.40       0.0
P1        18    27.42       5.4
P1        24    27.45       6.6
P1        24    27.39       7.0
P1        24    27.32       7.2
P1        24    27.32       7.2
C2        12    27.35       7.6
C2        12    27.35       7.6
P2        24    27.39       7.8
P1        24    27.36       7.9
P1        18    27.48       8.7

The lowest of them:
I-4; a 5.784, b 5.784, c 9.829, α 90.0, β 90.0, γ 90.0
Si 2a 0.000 0.000 0.000
Sn 2c 0.000 0.500 0.250
Se 8g 0.746 0.779 0.119
Si has 4 Se at 2.27 Å; Sn has 4 Se at 2.54 Å.

The lowest states of the two searches for Si3SnSe8, in the potential:
group  atoms  Å³/atom  meV/atom
C2        12    27.40       0.0
P21       24    26.84       2.5
P-1       24    26.83       2.5
P-1       24    26.82       3.4
P-1       24    26.82       4.7
C2/c      24    26.76       4.8
C2/c      24    26.76       4.8
P1        24    27.31       5.1
P-1       24    27.18       5.2
P21       24    27.16       5.7
P1        24    27.31       5.7
P-1       24    27.19       6.0

The lowest of them:
C2; a 8.265, b 9.569, c 8.318, α 90.0, β 91.5, γ 90.0
Si 4c 0.747 0.855 0.761
Si 2b 0.500 0.850 0.500
Sn 2a 0.500 0.610 0.000
Se 4c 0.267 0.238 0.998
Se 4c 0.511 0.976 0.733
Se 4c 0.482 0.474 0.738
Se 4c 0.766 0.226 0.470
Si has 4 Se at 2.27–2.28 Å; Sn has 4 Se at 2.53 Å.

The lowest states of the two searches for SiSnSe3, in the potential:
group  atoms  Å³/atom  meV/atom
P21/c     20    26.73       0.0
P21/c     20    26.73       0.0
P21/c     20    27.34       8.4
P21/c     20    27.32       8.4
P21/c     20    26.47      13.4
P-1       30    26.73      16.8
P-1       30    26.71      17.2
C2/m      10    26.77      17.9
P-1       10    27.55      18.0
P-1       10    27.55      18.0
P-1       10    27.60      21.0
P21/m     20    27.10      21.4

The lowest of them:
P21/c; a 7.424, b 10.750, c 6.964, α 90.0, β 105.9, γ 90.0
Si 4e 0.684 0.214 0.509
Sn 4e 0.870 0.933 0.220
Se 4e 0.768 0.013 0.579
Se 4e 0.950 0.325 0.592
Se 4e 0.485 0.222 0.190
Si has 4 Se at 2.24–2.31 Å; Sn has 5 Se at 2.73–3.19 Å.

The lowest states of the two searches for SiSnHgSe4, in the potential:
group  atoms  Å³/atom  meV/atom
P-1       28    27.79       0.0
P-1       14    25.86       0.7
P-1       14    25.85       0.7
Pna21     28    26.22       0.9
P-1       14    26.24       3.4
Cc        14    26.77       3.9
P21/c     28    27.54       4.6
P21/c     28    27.54       4.6
Pc        28    26.15       5.0
P21/c     28    26.29       5.3
P21/c     28    26.29       5.3
P1        28    26.51       5.5

The lowest of them:
P-1; a 6.687, b 9.698, c 12.743, α 101.6, β 91.2, γ 105.4
Si 2i 0.033 0.739 0.822
Si 2i 0.532 0.738 0.322
Sn 2i 0.878 0.856 0.133
Sn 2i 0.378 0.857 0.633
Hg 2i 0.534 0.422 0.148
Hg 2i 0.034 0.423 0.648
Se 2i 0.476 0.686 0.137
Se 2i 0.683 0.068 0.128
Se 2i 0.237 0.186 0.105
Se 2i 0.071 0.539 0.877
Se 2i 0.976 0.687 0.637
Se 2i 0.183 0.069 0.628
Se 2i 0.738 0.187 0.605
Se 2i 0.571 0.538 0.377
Si has 4 Se at 2.26–2.31 Å; Sn has 4 Se at 2.72–3.05 Å; Hg has 4 Se at 2.55–2.89 Å.

The lowest states of the two searches for SiSe2, in the potential:
group  atoms  Å³/atom  meV/atom
Cmce      12    25.58       0.0
Cmce      12    25.58       0.0
P21/c     12    25.95       0.2
P21/c     12    25.93       0.2
Pc        24    26.08       1.0
P-1       24    26.08       1.0
P21/c     24    26.57       2.6
P21/c     24    26.58       2.6
Pc        24    26.08       3.4
C2        12    25.91       3.8
C2        12    25.92       3.8
P1        24    25.98       5.0

The lowest of them:
Cmce; a 10.934, b 11.432, c 4.911, α 90.0, β 90.0, γ 90.0
Si 8d 0.368 0.000 0.000
Se 8f 0.500 0.618 0.729
Se 8e 0.250 0.875 0.750
Si has 4 Se at 2.28 Å.

The lowest states of the two searches for SiHg2Se4, in the potential:
group  atoms  Å³/atom  meV/atom
Pc        14    25.11       0.0
Pc        14    25.11       0.0
I-4        7    25.00       2.5
I-4        7    25.01       2.5
Pna21     28    25.41       4.6
Pna21     28    25.41       4.6
P-42c     14    25.42      12.7
Pmn21     14    25.89      15.2
Pmn21     14    25.89      15.2
Cmc21     14    25.82      16.9
Cmc21     14    25.82      16.9
I-42m      7    26.47      17.0

The lowest of them:
Pc; a 6.539, b 6.830, c 10.200, α 90.0, β 129.5, γ 90.0
Si 2a 0.507 0.173 0.500
Hg 2a 0.754 0.673 0.751
Hg 2a 0.001 0.145 0.999
Se 2a 0.565 0.854 0.466
Se 2a 0.372 0.361 0.272
Se 2a 0.892 0.313 0.724
Se 2a 0.201 0.793 0.039
Si has 4 Se at 2.28–2.29 Å; Hg has 4 Se at 2.63–2.69 Å.
